# Phonons of HoI3 in DFT: Ra2HoIn2I13

Calculated with VASP (r²SCAN+rVV10) and phonopy.

## The displacements

| Run | Atom | Displacement (Å) | Energy above the undisplaced cell (meV) | Restoring force over displacement (eV/Å²) | Electronic steps |
| --- | --- | --- | --- | --- | --- |
| 1 | I 1 | 0.0000 −0.0155 0.0126 | 0.72 | 4.053 | 8 |
| 2 | I 1 | −0.0135 −0.0078 −0.0125 | 0.48 | 5.090 | 8 |
| 3 | I 1 | 0.0173 −0.0100 0.0001 | 0.74 | 2.755 | 8 |
| 4 | I 5 | 0.0000 −0.0155 0.0126 | 0.38 | 1.637 | 8 |
| 5 | I 5 | −0.0135 −0.0078 −0.0125 | 0.86 | 4.031 | 8 |
| 6 | I 5 | 0.0173 −0.0100 0.0001 | 0.83 | 2.773 | 8 |
| 7 | I 9 | 0.0000 −0.0155 0.0126 | 0.44 | 5.057 | 8 |
| 8 | I 9 | −0.0135 −0.0078 −0.0125 | 0.50 | 1.667 | 8 |
| 9 | I 9 | 0.0173 −0.0100 0.0001 | 0.66 | 4.352 | 8 |
| 10 | I 13 | 0.0000 −0.0155 0.0126 | 0.91 | 4.306 | 8 |
| 11 | I 13 | −0.0135 −0.0078 −0.0125 | 1.51 | 4.796 | 8 |
| 12 | I 13 | 0.0173 −0.0100 0.0001 | 0.38 | 2.873 | 8 |
| 13 | I 17 | 0.0000 −0.0155 0.0126 | 1.48 | 4.762 | 8 |
| 14 | I 17 | −0.0135 −0.0078 −0.0125 | 0.17 | 1.669 | 8 |
| 15 | I 17 | 0.0173 −0.0100 0.0001 | 1.04 | 4.369 | 8 |
| 16 | I 21 | 0.0000 −0.0155 0.0126 | 0.30 | 1.636 | 8 |
| 17 | I 21 | −0.0135 −0.0078 −0.0125 | 0.85 | 4.315 | 8 |
| 18 | I 21 | 0.0173 −0.0100 0.0001 | 0.31 | 2.895 | 8 |
| 19 | Ho 25 | 0.0000 −0.0155 0.0126 | 1.71 | 6.823 | 8 |
| 20 | Ho 25 | −0.0135 −0.0078 −0.0125 | 1.07 | 6.849 | 8 |
| 21 | Ho 25 | 0.0173 −0.0100 0.0001 | 1.41 | 6.992 | 8 |
| 22 | Ho 29 | 0.0000 −0.0155 0.0126 | 1.07 | 6.834 | 8 |
| 23 | Ho 29 | −0.0135 −0.0078 −0.0125 | 1.60 | 6.832 | 8 |
| 24 | Ho 29 | 0.0173 −0.0100 0.0001 | 1.40 | 6.956 | 8 |
| 25 | I 1 | −0.0000 0.0155 −0.0126 | 0.95 | 4.318 | 8 |
| 26 | I 1 | 0.0135 0.0078 0.0125 | 1.50 | 4.791 | 8 |
| 27 | I 1 | −0.0173 0.0100 −0.0001 | 0.38 | 2.875 | 8 |
| 28 | I 5 | −0.0000 0.0155 −0.0126 | 0.28 | 1.641 | 8 |
| 29 | I 5 | 0.0135 0.0078 0.0125 | 0.80 | 4.311 | 8 |
| 30 | I 5 | −0.0173 0.0100 −0.0001 | 0.30 | 2.890 | 8 |
| 31 | I 9 | −0.0000 0.0155 −0.0126 | 1.52 | 4.767 | 8 |
| 32 | I 9 | 0.0135 0.0078 0.0125 | 0.17 | 1.673 | 8 |
| 33 | I 9 | −0.0173 0.0100 −0.0001 | 1.08 | 4.361 | 8 |
| 34 | I 13 | −0.0000 0.0155 −0.0126 | 0.76 | 4.042 | 8 |
| 35 | I 13 | 0.0135 0.0078 0.0125 | 0.46 | 5.084 | 8 |
| 36 | I 13 | −0.0173 0.0100 −0.0001 | 0.74 | 2.744 | 8 |
| 37 | I 17 | −0.0000 0.0155 −0.0126 | 0.49 | 5.057 | 8 |
| 38 | I 17 | 0.0135 0.0078 0.0125 | 0.50 | 1.674 | 8 |
| 39 | I 17 | −0.0173 0.0100 −0.0001 | 0.70 | 4.349 | 8 |
| 40 | I 21 | −0.0000 0.0155 −0.0126 | 0.35 | 1.639 | 8 |
| 41 | I 21 | 0.0135 0.0078 0.0125 | 0.82 | 4.036 | 8 |
| 42 | I 21 | −0.0173 0.0100 −0.0001 | 0.82 | 2.772 | 8 |
| 43 | Ho 25 | −0.0000 0.0155 −0.0126 | 1.02 | 6.838 | 8 |
| 44 | Ho 25 | 0.0135 0.0078 0.0125 | 1.66 | 6.826 | 8 |
| 45 | Ho 25 | −0.0173 0.0100 −0.0001 | 1.37 | 6.959 | 8 |
| 46 | Ho 29 | −0.0000 0.0155 −0.0126 | 1.65 | 6.823 | 8 |
| 47 | Ho 29 | 0.0135 0.0078 0.0125 | 1.13 | 6.854 | 8 |
| 48 | Ho 29 | −0.0173 0.0100 −0.0001 | 1.38 | 6.993 | 8 |

## The run that the report quotes

```
DAV:   2    -0.896482487266E+03    0.80949E-01   -0.46326E-01   512   0.332E+00    0.435E+00
DAV:   3    -0.896473243129E+03    0.92441E-02   -0.20018E-01   472   0.980E-01    0.179E+00
DAV:   4    -0.896470754816E+03    0.24883E-02   -0.34383E-02   464   0.751E-01    0.758E-01
DAV:   5    -0.896471001661E+03   -0.24685E-03   -0.15350E-03   504   0.191E-01    0.400E-01
DAV:   6    -0.896471023256E+03   -0.21595E-04   -0.34566E-04   552   0.577E-02    0.175E-02
DAV:   7    -0.896471025395E+03   -0.21388E-05   -0.29853E-05   488   0.187E-02    0.169E-02
DAV:   8    -0.896471025307E+03    0.87761E-07   -0.13577E-06   248   0.742E-03
   1 F= -.89647103E+03 E0= -.89647103E+03  d E =-.187604E-15
```

```
  FREE ENERGIE OF THE ION-ELECTRON SYSTEM (eV)
  ---------------------------------------------------
  free  energy   TOTEN  =      -896.47102531 eV

  energy  without entropy=     -896.47102531  energy(sigma->0) =     -896.47102531
 POSITION                                       TOTAL-FORCE (eV/Angst)
 -----------------------------------------------------------------------------------
      1.17964    -10.76602      5.24563        -0.038858      0.006232     -0.036756
      1.19574    -15.09495     -1.68773        -0.017100     -0.019794     -0.010019
     -2.54636     -8.63539     -1.70996        -0.016949     -0.013229     -0.007486
      4.91894     -8.62354     -1.69791        -0.018105     -0.014983     -0.010042
      2.45778     -8.55246      1.75321        -0.038530      0.015727      0.034216
      9.92308     -8.54061      1.76526        -0.009371      0.007669      0.005290
     -1.26822     -6.42183     -5.20238        -0.010909      0.007100      0.005781
      6.19988    -15.01202      1.77545        -0.005464      0.010092      0.007065
     -4.99454     -4.39753     -5.21378         0.002040     -0.016515      0.021221
      2.47355    -12.98772      1.76405         0.004556     -0.018002      0.019995
     -1.26854     -6.52816      1.74181        -0.011248      0.011865     -0.006111
      6.19675     -6.51631      1.75387         0.005709     -0.016360      0.019957
     -1.15750    -10.76685      1.75183         0.013306      0.018135      0.009981
      6.30779    -10.75500      1.76388         0.020053      0.009821      0.013219
      2.56570     -4.29544      1.74164         0.017919      0.016572      0.012397
      2.58179     -8.62436     -5.19171         0.017592      0.014714      0.011594
     -2.43589    -12.87332     -1.69867         0.000601      0.013554     -0.020424
      5.02941    -12.86147     -1.68661        -0.002207      0.013988     -0.019957
      1.28731     -6.40191     -1.70885         0.000079      0.011778     -0.020784
      8.75540    -14.99210      5.26898        -0.033161      0.011564      0.006184
     -2.43900     -4.37933     -1.72075         0.007978     -0.006427     -0.004242
      5.02910    -12.96953      5.25708         0.015345     -0.006110     -0.007371
     -6.16220    -10.85075     -1.71057         0.005219     -0.004170     -0.003263
      1.30310    -10.83889     -1.69851         0.010494     -0.006978     -0.006235
      0.01376    -12.92169      3.49779         0.009332      0.016439     -0.015605
      7.47906    -12.90984      3.50985        -0.026339      0.017384     -0.025218
      3.73696     -6.45028      3.48761        -0.009897     -0.012606     -0.035005
      3.75306    -10.77921     -3.44574         0.001484      0.001821     -0.024013
     -0.00960     -8.60156      3.50052         0.119889     -0.070799      0.021418
      0.02384    -12.94046     -3.43278        -0.004615      0.003898      0.022718
     -3.71826     -6.48090     -3.45502        -0.001829     -0.001960      0.019042
      3.74703     -6.46905     -3.44297        -0.007015     -0.000418      0.022453
 -----------------------------------------------------------------------------------
    total drift:                               -0.000065      0.000003     -0.000155
```

## Frequencies at the wave vectors that the supercell holds, in THz

(0.500, 0.000, 0.000): 0.65 0.88 0.95 1.26 1.32 1.43 1.47 1.48 1.50 1.52 1.84 2.07 2.82 2.85 3.10 3.15 3.36 3.50 3.55 3.82 3.94 4.32 4.53 4.57

(−0.250, 0.500, 0.500): 0.90 0.92 1.01 1.05 1.22 1.33 1.39 1.41 1.52 1.79 1.86 2.01 2.77 2.97 3.01 3.18 3.32 3.49 3.55 3.80 3.90 4.41 4.46 4.61

Further known sources of error: the mesh of k-points or wave vectors.
